# Phonons of S2 in DFT: CsNa5O3

Calculated with VASP (r²SCAN+rVV10) and phonopy.

## The displacements

| Run | Atom | Displacement (Å) | Energy above the undisplaced cell (meV) | Restoring force over displacement (eV/Å²) | Electronic steps |
| --- | --- | --- | --- | --- | --- |
| 1 | O 1 | 0.0000 −0.0039 −0.0196 | 1.66 | 6.503 | 17 |
| 2 | O 5 | 0.0000 −0.0039 −0.0196 | 1.69 | 6.469 | 17 |
| 3 | O 17 | 0.0000 −0.0039 −0.0196 | 1.19 | 5.403 | 15 |
| 4 | Na 25 | 0.0000 −0.0039 −0.0196 | 1.24 | 3.645 | 15 |
| 5 | Na 29 | 0.0000 −0.0039 −0.0196 | 1.18 | 4.739 | 17 |
| 6 | Na 33 | 0.0000 −0.0039 −0.0196 | 1.55 | 4.663 | 15 |
| 7 | Na 37 | 0.0000 −0.0039 −0.0196 | 1.44 | 4.032 | 15 |
| 8 | Na 45 | 0.0000 −0.0039 −0.0196 | 1.29 | 3.771 | 12 |
| 9 | Cs 65 | 0.0000 −0.0039 −0.0196 | 1.20 | 4.141 | 15 |
| 10 | O 1 | 0.0000 0.0039 0.0196 | 1.70 | 6.581 | 15 |
| 11 | O 5 | 0.0000 0.0039 0.0196 | 1.64 | 6.477 | 17 |
| 12 | O 17 | 0.0000 0.0039 0.0196 | 1.72 | 5.341 | 18 |
| 13 | Na 25 | 0.0000 0.0039 0.0196 | 1.29 | 5.185 | 15 |
| 14 | Na 29 | 0.0000 0.0039 0.0196 | 1.15 | 4.131 | 15 |
| 15 | Na 33 | 0.0000 0.0039 0.0196 | 1.26 | 5.062 | 13 |
| 16 | Na 37 | 0.0000 0.0039 0.0196 | 1.27 | 4.902 | 17 |
| 17 | Na 45 | 0.0000 0.0039 0.0196 | 1.15 | 5.127 | 12 |
| 18 | Cs 65 | 0.0000 0.0039 0.0196 | 1.23 | 4.266 | 17 |

## The run that the report quotes

```
DAV:   9    -0.577795953196E+03   -0.48923E-05   -0.10358E-04  3520   0.515E-02    0.355E-02
DAV:  10    -0.577795691541E+03    0.26166E-03   -0.55697E-05  3512   0.226E-01    0.940E-02
DAV:  11    -0.577795753638E+03   -0.62097E-04   -0.79628E-05  3192   0.339E-02    0.295E-02
DAV:  12    -0.577795758318E+03   -0.46794E-05   -0.35788E-06  1928   0.946E-03    0.250E-02
DAV:  13    -0.577795780694E+03   -0.22377E-04   -0.24173E-06  1584   0.890E-03    0.118E-02
DAV:  14    -0.577795791379E+03   -0.10684E-04   -0.15668E-06  1720   0.119E-02    0.345E-03
DAV:  15    -0.577795792613E+03   -0.12342E-05   -0.20495E-06  1592   0.666E-03
   1 F= -.57779579E+03 E0= -.57779579E+03  d E =-.542350E-11
```

```
  FREE ENERGIE OF THE ION-ELECTRON SYSTEM (eV)
  ---------------------------------------------------
  free  energy   TOTEN  =      -577.79579261 eV

  energy  without entropy=     -577.79579261  energy(sigma->0) =     -577.79579261
 POSITION                                       TOTAL-FORCE (eV/Angst)
 -----------------------------------------------------------------------------------
      1.94687      7.87206     -6.59376         0.000000     -0.022315     -0.131001
     -1.94687      7.86816     -6.61338         0.000000     -0.000635     -0.013405
      0.00000     11.24023     -6.61338        -0.003016      0.002861     -0.013583
      0.00000      4.49609     -6.61338         0.003016      0.002861     -0.013583
     -0.00000      6.74414    -12.88741         0.000336      0.000026      0.004763
     -0.00000      0.00000    -12.88741        -0.000336      0.000026      0.004763
      1.94686      3.37207    -12.88741         0.000000      0.000054      0.005429
     -1.94687      3.37207    -12.88741        -0.000000     -0.000354      0.004667
      0.00000      8.99218     -9.75036         0.005391     -0.003458      0.003026
      0.00000      2.24804     -9.75036        -0.005391     -0.003458      0.003026
      1.94687      5.62011     -9.75036        -0.000000      0.007322      0.004999
     -1.94686      5.62011     -9.75036         0.000000      0.000210     -0.002859
      1.94687      1.12402    -16.02440         0.000000      0.000353      0.005250
     -1.94687      1.12402    -16.02440        -0.000000      0.000321      0.005194
      0.00000      4.49609    -16.02440         0.000029      0.000307      0.005233
     -0.00000     -2.24805    -16.02440        -0.000029      0.000307      0.005233
      0.00000      6.74414     -3.46643        -0.005085     -0.003708     -0.003933
      0.00000      0.00000     -3.46643         0.005085     -0.003708     -0.003933
      1.94687      3.37207     -3.46643        -0.000000     -0.000102     -0.011010
     -1.94687      3.37207     -3.46643        -0.000000      0.006647     -0.001554
      0.00000      8.99218    -19.17134        -0.000075      0.000341      0.011207
      0.00000      2.24805    -19.17134         0.000075      0.000341      0.011207
      1.94687      5.62011    -19.17134         0.000000      0.000255      0.011186
     -1.94687      5.62011    -19.17134        -0.000000      0.000331      0.011247
     -0.00000      6.74414    -10.53021        -0.001966      0.007177      0.004676
     -0.00000      0.00000    -10.53021         0.001966      0.007177      0.004676
      1.94686      3.37207    -10.53021        -0.000000      0.007817      0.006581
     -1.94687      3.37207    -10.53021        -0.000000      0.009998      0.005072
      1.94686      7.86816     -8.97010         0.000000     -0.006368      0.020413
     -1.94687      7.86816     -8.97010         0.000000     -0.008864     -0.000701
     -0.00000     11.24023     -8.97010         0.001163     -0.008431     -0.000665
      0.00000      4.49609     -8.97010        -0.001163     -0.008431     -0.000665
      1.94686      7.86816     -4.26369         0.000000     -0.005648      0.037192
     -1.94687      7.86816     -4.26369         0.000000     -0.007887      0.014271
     -0.00000     11.24023     -4.26369         0.000905     -0.007879      0.014242
     -0.00000      4.49609     -4.26369        -0.000905     -0.007879      0.014242
      0.00000      8.99218     -7.39424         0.000925      0.000028      0.023216
      0.00000      2.24804     -7.39424        -0.000925      0.000028      0.023216
      1.94687      5.62011     -7.39424        -0.000000      0.002515      0.023759
     -1.94686      5.62011     -7.39424        -0.000000     -0.002068      0.013103
      0.00000      8.99218    -12.10756         0.000124     -0.008105     -0.009213
      0.00000      2.24804    -12.10756        -0.000124     -0.008105     -0.009213
      1.94687      5.62011    -12.10756        -0.000000     -0.007894     -0.009379
     -1.94686      5.62011    -12.10756         0.000000     -0.008038     -0.008521
     -0.00000      6.74414     -5.82966        -0.001417     -0.004144      0.026314
     -0.00000      0.00000     -5.82966         0.001417     -0.004144      0.026314
      1.94686      3.37207     -5.82966        -0.000000     -0.005894      0.016602
     -1.94687      3.37207     -5.82966         0.000000     -0.000447      0.026806
      1.94687      1.12402    -18.37409        -0.000000      0.007575     -0.013969
     -1.94686      1.12402    -18.37409         0.000000      0.007592     -0.013985
      0.00000      4.49609    -18.37409        -0.000015      0.007600     -0.013975
      0.00000     -2.24805    -18.37409         0.000015      0.007600     -0.013975
      1.94687      1.12402    -13.66767         0.000000      0.008159      0.000745
     -1.94687      1.12402    -13.66767         0.000000      0.008310      0.000660
     -0.00000      4.49609    -13.66767        -0.000131      0.008330      0.000713
     -0.00000     -2.24805    -13.66767         0.000131      0.008330      0.000713
      0.00000      8.99218    -16.80812         0.000005      0.005291     -0.014012
      0.00000      2.24804    -16.80812        -0.000005      0.005291     -0.014012
      1.94687      5.62011    -16.80812         0.000000      0.005284     -0.014034
     -1.94686      5.62011    -16.80812        -0.000000      0.005293     -0.014011
     -0.00000      6.74414    -15.24353         0.000005      0.001477     -0.010646
     -0.00000      0.00000    -15.24353        -0.000005      0.001477     -0.010646
      1.94686      3.37207    -15.24353        -0.000000      0.001477     -0.010688
     -1.94687      3.37207    -15.24353         0.000000      0.001469     -0.010629
     -0.00000      6.74414    -20.78383         0.000026      0.000001     -0.004617
     -0.00000      0.00000    -20.78383        -0.000026      0.000001     -0.004617
      1.94686      3.37207    -20.78383         0.000000      0.000002     -0.004575
     -1.94687      3.37207    -20.78383         0.000000     -0.000027     -0.004623
      0.00000      8.99218     -1.85394         0.001473     -0.000596      0.001110
      0.00000      2.24804     -1.85394        -0.001473     -0.000596      0.001110
      1.94687      5.62011     -1.85394         0.000000      0.001482      0.001364
     -1.94686      5.62011     -1.85394         0.000000     -0.000160      0.002691
 -----------------------------------------------------------------------------------
    total drift:                                0.097687     -0.000966      0.001515
```

## Frequencies at the wave vectors that the supercell holds, in THz

(0.500, 0.500, 0.500): 1.81 1.84 2.21 2.36 2.68 2.75 3.66 3.87 3.89 3.95 4.21 4.41 4.43 4.43 4.69 4.76 4.82 5.09 5.60 5.96 6.26 6.34 6.54 6.89 6.97 7.28 7.35 7.60 7.69 7.71 7.73 7.82 7.82 7.85 8.05 8.10 8.48 8.55 8.81 8.85 8.88 9.07 9.19 9.46 9.62 9.65 9.89 9.92 10.69 10.77 11.21 11.28 11.37 11.59

Further known sources of error: the electrons' incomplete convergence; the phonons' missing dipole–dipole term.
